# Excerpts of the DFT runs: BaTi4Ge8

Calculated with VASP (r²SCAN+rVV10).

BaTi4Ge8 is treated as an alloy, with no charges.

VASP, the last line of OSZICAR for every state that had DFT:
polymorph S1, state S1, 26 atoms: 1 F= -.40196645E+03 E0= -.40194158E+03  d E =-.497337E-01
    E0 / atoms = -401.94158 / 26 = -15.45929 eV
polymorph S2, state S2, 39 atoms: 1 F= -.60269688E+03 E0= -.60265579E+03  d E =-.821829E-01
    E0 / atoms = -602.65579 / 39 = -15.45271 eV
polymorph S3, state S3, 26 atoms: 1 F= -.40174871E+03 E0= -.40172287E+03  d E =-.516877E-01
    E0 / atoms = -401.72287 / 26 = -15.45088 eV
polymorph S4, state S4, 39 atoms: 1 F= -.60255179E+03 E0= -.60251847E+03  d E =-.666337E-01
    E0 / atoms = -602.51847 / 39 = -15.44919 eV
polymorph S8, state S8, 52 atoms: 1 F= -.80308695E+03 E0= -.80303722E+03  d E =-.994688E-01
    E0 / atoms = -803.03722 / 52 = -15.44302 eV

VASP's OSZICAR for state S1:
       N       E                     dE             d eps       ncg     rms          rms(c)
DAV:   1    -0.408515972598E+03   -0.40852E+03   -0.21138E+01 18624   0.434E+01    0.182E+01
DAV:   2    -0.480929461946E+03   -0.72413E+02   -0.25999E+02 20576   0.120E+02    0.476E+01
DAV:   3    -0.411263577974E+03    0.69666E+02   -0.10996E+02 20752   0.786E+01    0.192E+01
DAV:   4    -0.404767963465E+03    0.64956E+01   -0.23268E+01 20608   0.280E+01    0.108E+01
DAV:   5    -0.403373723481E+03    0.13942E+01   -0.50418E+00 22536   0.123E+01    0.833E+00
DAV:   6    -0.402660918248E+03    0.71281E+00   -0.16411E+00 20752   0.664E+00    0.650E+00
DAV:   7    -0.402073481352E+03    0.58744E+00   -0.16553E+00 20936   0.872E+00    0.411E+00
DAV:   8    -0.401903716955E+03    0.16976E+00   -0.15052E+00 22120   0.623E+00    0.151E+00
DAV:   9    -0.401947831771E+03   -0.44115E-01   -0.51763E-01 21064   0.409E+00    0.105E+00
DAV:  10    -0.402034512865E+03   -0.86681E-01   -0.64295E-01 19960   0.400E+00    0.223E+00
DAV:  11    -0.401965536253E+03    0.68977E-01   -0.37718E-01 18712   0.442E+00    0.789E-01
DAV:  12    -0.401979465401E+03   -0.13929E-01   -0.12037E-01 21616   0.166E+00    0.953E-01
DAV:  13    -0.401968923172E+03    0.10542E-01   -0.22439E-02 20808   0.138E+00    0.488E-01
DAV:  14    -0.401965863019E+03    0.30602E-02   -0.19894E-02 20488   0.106E+00    0.846E-02
DAV:  15    -0.401966391624E+03   -0.52861E-03   -0.50038E-03 22352   0.450E-01    0.791E-02
DAV:  16    -0.401966497116E+03   -0.10549E-03   -0.99231E-04 21360   0.202E-01    0.681E-02
DAV:  17    -0.401966455100E+03    0.42016E-04   -0.34790E-04 17472   0.188E-01    0.278E-02
DAV:  18    -0.401966470054E+03   -0.14954E-04   -0.17060E-04 17640   0.895E-02    0.368E-02
DAV:  19    -0.401966453055E+03    0.16999E-04   -0.38139E-05 13000   0.614E-02    0.215E-02
DAV:  20    -0.401966446317E+03    0.67377E-05   -0.26825E-05 11128   0.415E-02
   1 F= -.40196645E+03 E0= -.40194158E+03  d E =-.497337E-01

VASP's OUTCAR for state S1, positions and forces, with the atoms in the order Ti Ti Ti Ti Ti Ti Ti Ti Ge Ge Ge Ge Ge Ge Ge Ge Ge Ge Ge Ge Ge Ge Ge Ge Ba Ba:
 POSITION                                       TOTAL-FORCE (eV/Angst)
 -----------------------------------------------------------------------------------
      3.62172     -1.83670      5.09293         0.000000      0.000000     -0.019656
      5.41805     -0.00000     16.07919         0.006485     -0.000000     -0.024613
      3.62172     -1.83670     14.15577         0.000000      0.000000      0.030160
      5.43837      0.00000      0.94414         0.003080      0.000000      0.069243
      0.00000     -1.83670      5.02669        -0.000000      0.000000      0.026822
      1.82539     -0.00000     16.07919        -0.006485      0.000000     -0.024613
      0.00000     -1.83670     13.93562         0.000000      0.000000      0.059768
      1.80506      0.00000      0.94414        -0.003080     -0.000000      0.069243
      5.45877      0.00000      5.89692         0.058402     -0.000000     -0.018593
      3.62172     -1.83670     16.66311         0.000000     -0.000000      0.030866
      4.97780     -1.83670     11.79828        -0.047726      0.000000     -0.052967
      5.95096     -1.83670      7.53222         0.022206      0.000000      0.047739
      5.40655     -0.00000     13.46285         0.001766     -0.000000     -0.005653
      3.62172     -1.83670      0.34825        -0.000000     -0.000000     -0.004073
      3.62172      0.00000      3.06772         0.000000     -0.000000     -0.073767
      5.43274     -1.83670      3.02051        -0.032130     -0.000000      0.022113
      1.78466      0.00000      5.89692        -0.058402      0.000000     -0.018593
      0.00000     -1.83670     16.49853        -0.000000     -0.000000      0.003528
      2.26564     -1.83670     11.79828         0.047726      0.000000     -0.052967
      1.29248     -1.83670      7.53222        -0.022206      0.000000      0.047739
      1.83689     -0.00000     13.46285        -0.001766     -0.000000     -0.005653
      0.00000     -1.83670      0.24953        -0.000000     -0.000000     -0.017143
      0.00000     -0.00000      3.02969        -0.000000     -0.000000     -0.053274
      1.81070     -1.83670      3.02051         0.032130      0.000000      0.022113
      3.62172      0.00000      8.98749         0.000000     -0.000000     -0.009074
      0.00000     -0.00000     10.33777        -0.000000     -0.000000     -0.048693
 -----------------------------------------------------------------------------------
    total drift:                                0.000000      0.000539     -0.034738
